# More states and competing phases in DFT: Mn3VSb3O13

DFT here is VASP in r²SCAN+rVV10.

VSbO4, as DFT relaxed it:
I41md; a 6.504, b 6.504, c 6.213, α 90.0, β 90.0, γ 90.0
V 4a 0.000 0.000 0.993
Sb 4a 0.000 0.000 0.507
O 8b 0.500 0.801 0.497
O 8b 0.500 0.192 0.005
V has 6 O at 1.96–2.05 Å; Sb has 6 O at 1.97–2.00 Å.

The relaxation of VSbO4 on the coarser k-mesh, printed by the script:
step   energy/eV  volume/Å³  force/(eV/Å)  pressure/GPa  cycles
   1  -154.05235    132.234        0.2194        -1.192      21
   2  -154.05927     131.46        0.0203        -0.035      10
   3  -154.05922    131.423        0.0019          0.14      14

VASP's OSZICAR for VSbO4, on the final 5×5×5 k-mesh:
       N       E                     dE             d eps       ncg     rms          rms(c)
DAV:   1     0.159490693507E+04    0.15949E+04   -0.47640E+04  9200   0.119E+04
DAV:   2     0.957219188599E+02   -0.14992E+04   -0.13697E+04 11008   0.213E+03
DAV:   3    -0.196184281751E+03   -0.29191E+03   -0.28384E+03 11520   0.473E+02
DAV:   4    -0.216554348890E+03   -0.20370E+02   -0.20190E+02 11520   0.103E+02
DAV:   5    -0.217310901509E+03   -0.75655E+00   -0.75363E+00  8800   0.203E+01
DAV:   6    -0.217477001381E+03   -0.16610E+00   -0.16600E+00 10736   0.119E+01    0.505E+01
DAV:   7    -0.153400233113E+03    0.64077E+02   -0.74858E+01 10368   0.990E+01    0.293E+01
DAV:   8    -0.153272298605E+03    0.12793E+00   -0.82618E+00 11376   0.590E+01    0.252E+01
DAV:   9    -0.153752808191E+03   -0.48051E+00   -0.31184E+00 10672   0.475E+01    0.162E+01
DAV:  10    -0.153850976161E+03   -0.98168E-01   -0.15190E+00 11520   0.251E+01    0.100E+01
DAV:  11    -0.154037328436E+03   -0.18635E+00   -0.55725E-01 10528   0.828E+00    0.250E+00
DAV:  12    -0.154053692549E+03   -0.16364E-01   -0.41728E-02 11344   0.427E+00    0.145E+00
DAV:  13    -0.154059219995E+03   -0.55274E-02   -0.16978E-02 11200   0.277E+00    0.502E-01
DAV:  14    -0.154058752092E+03    0.46790E-03   -0.66852E-03 10896   0.937E-01    0.355E-01
DAV:  15    -0.154059285599E+03   -0.53351E-03   -0.65549E-04 11136   0.239E-01    0.819E-02
DAV:  16    -0.154059394142E+03   -0.10854E-03   -0.28098E-04 10736   0.123E-01    0.751E-02
DAV:  17    -0.154059401653E+03   -0.75103E-05   -0.42540E-05  7184   0.846E-02    0.559E-02
DAV:  18    -0.154059402549E+03   -0.89606E-06   -0.35795E-05  8992   0.543E-02
   1 F= -.15405940E+03 E0= -.15405940E+03  d E =-.920476E-05  mag=     3.9993

MnSb2O4, as DFT relaxed it:
P42/mbc; a 8.644, b 8.644, c 6.002, α 90.0, β 90.0, γ 90.0
Mn 4d 0.500 0.000 0.750
Sb 8h 0.822 0.834 0.000
O 8h 0.854 0.403 0.500
O 8g 0.679 0.179 0.750
Mn has 6 O at 2.14–2.18 Å; Sb has 3 O at 1.95–2.01 Å.

The relaxation of MnSb2O4 on the coarser k-mesh, printed by the script:
step   energy/eV  volume/Å³  force/(eV/Å)  pressure/GPa  cycles
   1   -403.9867    453.527        0.1371        -0.151      32
   2  -403.98943    444.516        0.1254         0.809      17
   3  -404.00049    448.514         0.011         0.102      17

VASP's OSZICAR for MnSb2O4, on the final 4×3×3 k-mesh:
       N       E                     dE             d eps       ncg     rms          rms(c)
DAV:   1     0.989784321353E+04    0.98978E+04   -0.45576E+04  9904   0.159E+04
DAV:   2     0.424778582412E+04   -0.56501E+04   -0.47366E+04  8288   0.290E+03
DAV:   3     0.112872880796E+04   -0.31191E+04   -0.29220E+04  9488   0.967E+02
DAV:   4     0.666070809096E+02   -0.10621E+04   -0.98173E+03 12312   0.814E+02
DAV:   5    -0.298661732914E+03   -0.36527E+03   -0.33111E+03 12456   0.624E+02
DAV:   6    -0.434524157600E+03   -0.13586E+03   -0.12675E+03 12592   0.401E+02    0.558E+01
DAV:   7    -0.391371382033E+03    0.43153E+02   -0.51278E+02 12352   0.264E+02    0.308E+01
DAV:   8    -0.402697371067E+03   -0.11326E+02   -0.17783E+02 12672   0.157E+02    0.240E+01
DAV:   9    -0.400595294052E+03    0.21021E+01   -0.87954E+01 12560   0.150E+02    0.129E+01
DAV:  10    -0.402938731884E+03   -0.23434E+01   -0.33925E+01 12672   0.862E+01    0.111E+01
DAV:  11    -0.403965892287E+03   -0.10272E+01   -0.94353E+00 12664   0.369E+01    0.124E+01
DAV:  12    -0.405330417354E+03   -0.13645E+01   -0.40832E+00 12672   0.238E+01    0.161E+01
DAV:  13    -0.404545365037E+03    0.78505E+00   -0.15657E+01 10696   0.757E+01    0.813E+00
DAV:  14    -0.404972844320E+03   -0.42748E+00   -0.50129E+00 12472   0.288E+01    0.828E+00
DAV:  15    -0.404487009316E+03    0.48584E+00   -0.53526E-01 12136   0.125E+01    0.645E+00
DAV:  16    -0.404159575516E+03    0.32743E+00   -0.47039E-01 12416   0.894E+00    0.388E+00
DAV:  17    -0.404127958627E+03    0.31617E-01   -0.15806E-01 12640   0.528E+00    0.304E+00
DAV:  18    -0.404027742906E+03    0.10022E+00   -0.28372E-01 11008   0.780E+00    0.103E+00
DAV:  19    -0.404036246216E+03   -0.85033E-02   -0.70395E-02 11912   0.375E+00    0.909E-01
DAV:  20    -0.404037896433E+03   -0.16502E-02   -0.16208E-02 12584   0.130E+00    0.771E-01
DAV:  21    -0.404040536422E+03   -0.26400E-02   -0.28926E-03 11712   0.883E-01    0.874E-01
DAV:  22    -0.404042867697E+03   -0.23313E-02   -0.16910E-03 12120   0.509E-01    0.985E-01
DAV:  23    -0.404037146732E+03    0.57210E-02   -0.43079E-03 10984   0.126E+00    0.664E-01
DAV:  24    -0.404035643062E+03    0.15037E-02   -0.33007E-03 12040   0.641E-01    0.443E-01
DAV:  25    -0.404035580464E+03    0.62598E-04   -0.44355E-04  9760   0.291E-01    0.428E-01
DAV:  26    -0.404034743247E+03    0.83722E-03   -0.10581E-03 10968   0.386E-01    0.294E-01
DAV:  27    -0.404034305430E+03    0.43782E-03   -0.99173E-04 10832   0.432E-01    0.159E-01
DAV:  28    -0.404034249471E+03    0.55959E-04   -0.31838E-04  9112   0.209E-01    0.107E-01
DAV:  29    -0.404034187876E+03    0.61595E-04   -0.21840E-04  8504   0.190E-01    0.519E-02
DAV:  30    -0.404034197377E+03   -0.95010E-05   -0.15751E-04  9768   0.128E-01    0.332E-02
DAV:  31    -0.404034195440E+03    0.19362E-05   -0.14290E-05  5008   0.877E-02
   1 F= -.40403420E+03 E0= -.40403420E+03  d E =-.517212E-24  mag=    20.0000

Mn5SbO8, as DFT relaxed it:
R-3m; a 6.126, b 6.126, c 15.504, α 90.0, β 90.0, γ 120.0
Mn 6c 0.667 0.333 0.696
Mn 9d 0.167 0.833 0.833
Sb 3a 0.000 0.000 0.000
O 18h 0.485 0.515 0.744
O 6c 0.333 0.667 0.897
Mn has 4 or 6 O at 2.03–2.18 Å; Sb has 6 O at 2.01 Å.

The relaxation of Mn5SbO8 on the coarser k-mesh, printed by the script:
step   energy/eV  volume/Å³  force/(eV/Å)  pressure/GPa  cycles
   1  -178.51034    168.176        0.0875        -0.106      21
   2    -178.513    167.954        0.0082         0.065      12

VASP's OSZICAR for Mn5SbO8, on the final 8×7×7 k-mesh:
       N       E                     dE             d eps       ncg     rms          rms(c)
DAV:   1     0.389830788695E+04    0.38983E+04   -0.59745E+04123560   0.907E+03
DAV:   2     0.849331107042E+03   -0.30490E+04   -0.27860E+04126656   0.191E+03
DAV:   3    -0.208406438025E+02   -0.87017E+03   -0.80211E+03142752   0.867E+02
DAV:   4    -0.203302096870E+03   -0.18246E+03   -0.16198E+03145992   0.467E+02
DAV:   5    -0.242140182791E+03   -0.38838E+02   -0.36008E+02148616   0.284E+02
DAV:   6    -0.249651263478E+03   -0.75111E+01   -0.71749E+01151200   0.124E+02    0.481E+01
DAV:   7    -0.180500103886E+03    0.69151E+02   -0.61488E+01141992   0.149E+02    0.226E+01
DAV:   8    -0.178092729800E+03    0.24074E+01   -0.20610E+01151296   0.623E+01    0.164E+01
DAV:   9    -0.178381178869E+03   -0.28845E+00   -0.30470E+00147712   0.243E+01    0.134E+01
DAV:  10    -0.178589156615E+03   -0.20798E+00   -0.31560E+00123568   0.373E+01    0.421E+00
DAV:  11    -0.178528374289E+03    0.60782E-01   -0.53016E-01133576   0.170E+01    0.227E+00
DAV:  12    -0.178530670644E+03   -0.22964E-02   -0.10806E-01149664   0.373E+00    0.163E+00
DAV:  13    -0.178528268481E+03    0.24022E-02   -0.20229E-02151184   0.186E+00    0.997E-01
DAV:  14    -0.178528321681E+03   -0.53199E-04   -0.17610E-02132936   0.245E+00    0.279E-01
DAV:  15    -0.178528298253E+03    0.23428E-04   -0.40950E-03147304   0.108E+00    0.255E-01
DAV:  16    -0.178528256350E+03    0.41904E-04   -0.48138E-04145888   0.409E-01    0.436E-02
DAV:  17    -0.178528322834E+03   -0.66485E-04   -0.11389E-04143392   0.192E-01    0.168E-02
DAV:  18    -0.178528343244E+03   -0.20410E-04   -0.81832E-06 77752   0.729E-02    0.857E-03
DAV:  19    -0.178528345963E+03   -0.27191E-05   -0.28322E-06 61680   0.496E-02
   1 F= -.17852835E+03 E0= -.17851465E+03  d E =-.273843E-01  mag=    23.9996

MnVSbO5, as DFT relaxed it:
P-1; a 5.259, b 6.780, c 6.885, α 109.7, β 107.5, γ 96.4
Mn 2i 0.328 0.372 0.227
V 2i 0.657 0.180 0.884
Sb 2i 0.101 0.757 0.542
O 2i 0.218 0.663 0.237
O 2i 0.451 0.093 0.290
O 2i 0.616 0.743 0.068
O 2i 0.744 0.499 0.450
O 2i 0.910 0.215 0.133
Mn has 6 O at 2.04–2.26 Å; V has 4 O at 1.67–1.75 Å; Sb has 5 O at 2.01–2.28 Å.

The relaxation of MnVSbO5 on the coarser k-mesh, printed by the script:
step   energy/eV  volume/Å³  force/(eV/Å)  pressure/GPa  cycles
   1  -206.39956    218.302         0.423        -1.428      27
   2  -206.40662    213.946        0.4193        -1.051      16
   3  -206.41781    213.075        0.2719        -0.374      17
   4   -206.4217    214.356        0.3013         1.029      16
   5  -206.44423     214.45         0.032        -0.047      14
   6   -206.4451    214.124         0.014         0.026      14

VASP's OSZICAR for MnVSbO5, on the final 5×4×4 k-mesh:
       N       E                     dE             d eps       ncg     rms          rms(c)
DAV:   1     0.387271471444E+04    0.38727E+04   -0.58003E+04 27338   0.125E+04
DAV:   2     0.111659608563E+04   -0.27561E+04   -0.25575E+04 29738   0.277E+03
DAV:   3     0.918282248573E+02   -0.10248E+04   -0.96019E+03 30604   0.101E+03
DAV:   4    -0.193272414489E+03   -0.28510E+03   -0.26885E+03 30648   0.590E+02
DAV:   5    -0.260619300027E+03   -0.67347E+02   -0.65308E+02 30156   0.424E+02
DAV:   6    -0.282736706188E+03   -0.22117E+02   -0.21720E+02 31568   0.206E+02    0.453E+01
DAV:   7    -0.208374338243E+03    0.74362E+02   -0.10395E+02 30888   0.181E+02    0.251E+01
DAV:   8    -0.205290408975E+03    0.30839E+01   -0.65548E+01 31584   0.116E+02    0.188E+01
DAV:   9    -0.205674559756E+03   -0.38415E+00   -0.21170E+01 31512   0.742E+01    0.159E+01
DAV:  10    -0.206010294218E+03   -0.33573E+00   -0.48799E+00 31520   0.313E+01    0.131E+01
DAV:  11    -0.206364377382E+03   -0.35408E+00   -0.24439E+00 30544   0.242E+01    0.557E+00
DAV:  12    -0.206419105016E+03   -0.54728E-01   -0.89195E-01 31536   0.128E+01    0.220E+00
DAV:  13    -0.206431119420E+03   -0.12014E-01   -0.29398E-01 30872   0.803E+00    0.945E-01
DAV:  14    -0.206436657752E+03   -0.55383E-02   -0.12329E-01 31560   0.442E+00    0.592E-01
DAV:  15    -0.206442088419E+03   -0.54307E-02   -0.51657E-02 30904   0.264E+00    0.391E-01
DAV:  16    -0.206443631675E+03   -0.15433E-02   -0.20772E-02 31408   0.147E+00    0.205E-01
DAV:  17    -0.206444458110E+03   -0.82643E-03   -0.98354E-03 31016   0.979E-01    0.833E-02
DAV:  18    -0.206444914084E+03   -0.45597E-03   -0.47019E-03 30728   0.550E-01    0.593E-02
DAV:  19    -0.206445121564E+03   -0.20748E-03   -0.22916E-03 27784   0.404E-01    0.260E-02
DAV:  20    -0.206445239186E+03   -0.11762E-03   -0.11640E-03 22592   0.236E-01    0.145E-02
DAV:  21    -0.206445316128E+03   -0.76942E-04   -0.58012E-04 19768   0.182E-01    0.983E-03
DAV:  22    -0.206445348468E+03   -0.32340E-04   -0.29477E-04 18608   0.125E-01    0.377E-03
DAV:  23    -0.206445364576E+03   -0.16108E-04   -0.15534E-04 17616   0.906E-02    0.286E-03
DAV:  24    -0.206445374373E+03   -0.97975E-05   -0.82137E-05 16392   0.672E-02    0.187E-03
DAV:  25    -0.206445380421E+03   -0.60475E-05   -0.42973E-05 15592   0.551E-02    0.868E-04
DAV:  26    -0.206445383749E+03   -0.33286E-05   -0.22936E-05 14776   0.417E-02
   1 F= -.20644538E+03 E0= -.20644538E+03  d E =-.635617E-36  mag=    10.0000

V9Sb7O32, as DFT relaxed it:
P-1; a 4.575, b 7.692, c 15.035, α 77.7, β 89.8, γ 89.9
V 2i 0.498 0.188 0.438
V 2i 0.501 0.937 0.190
V 1g 0.000 0.500 0.500
V 2i 0.008 0.628 0.130
V 2i 0.000 0.249 0.251
Sb 2i 0.497 0.443 0.687
Sb 2i 0.499 0.685 0.932
Sb 2i 0.999 0.119 0.623
Sb 1a 0.000 0.000 0.000
O 2i 0.804 0.359 0.611
O 2i 0.798 0.114 0.362
O 2i 0.802 0.988 0.735
O 2i 0.802 0.738 0.487
O 2i 0.806 0.864 0.111
O 2i 0.807 0.484 0.235
O 2i 0.808 0.610 0.860
O 2i 0.799 0.236 0.987
O 2i 0.698 0.796 0.300
O 2i 0.701 0.676 0.673
O 2i 0.694 0.300 0.798
O 2i 0.701 0.175 0.175
O 2i 0.699 0.553 0.048
O 2i 0.694 0.921 0.924
O 2i 0.698 0.424 0.425
O 2i 0.692 0.047 0.547
V has 6 O at 1.91–2.04 Å; Sb has 6 O at 1.95–2.03 Å.

The relaxation of V9Sb7O32 on the coarser k-mesh, printed by the script:
step   energy/eV  volume/Å³  force/(eV/Å)  pressure/GPa  cycles
   1  -609.78466     524.68        0.4281         -2.89      32
   2   -609.9816    516.996        0.1477        -0.007      19
   3  -609.98304    516.864        0.1753        -0.043      18
   4  -609.95896    515.756        0.3976         0.434      18
   5  -609.98907    516.849        0.0189        -0.043      18

VASP's OSZICAR for V9Sb7O32, on the final 7×5×3 k-mesh:
       N       E                     dE             d eps       ncg     rms          rms(c)
DAV:   1     0.122645421905E+05    0.12265E+05   -0.13288E+05110655   0.137E+04
DAV:   2     0.439968391887E+04   -0.78649E+04   -0.70683E+04 97965   0.312E+03
DAV:   3     0.688820311808E+03   -0.37109E+04   -0.34308E+04103950   0.104E+03
DAV:   4    -0.419023635262E+03   -0.11078E+04   -0.10390E+04111585   0.659E+02
DAV:   5    -0.702380266392E+03   -0.28336E+03   -0.27274E+03103530   0.508E+02
DAV:   6    -0.808526366453E+03   -0.10615E+03   -0.10199E+03112050   0.271E+02    0.975E+01
DAV:   7    -0.600603686728E+03    0.20792E+03   -0.48271E+02111630   0.197E+02    0.561E+01
DAV:   8    -0.600781761873E+03   -0.17808E+00   -0.19835E+02114480   0.148E+02    0.422E+01
DAV:   9    -0.606844048406E+03   -0.60623E+01   -0.70062E+01113655   0.811E+01    0.401E+01
DAV:  10    -0.608051695158E+03   -0.12076E+01   -0.22047E+01114030   0.494E+01    0.328E+01
DAV:  11    -0.609884887186E+03   -0.18332E+01   -0.19089E+01112455   0.542E+01    0.156E+01
DAV:  12    -0.610351581026E+03   -0.46669E+00   -0.67363E+00111900   0.255E+01    0.123E+01
DAV:  13    -0.610092117658E+03    0.25946E+00   -0.17423E+00114060   0.147E+01    0.756E+00
DAV:  14    -0.610015028291E+03    0.77089E-01   -0.58432E-01111660   0.718E+00    0.402E+00
DAV:  15    -0.609991582235E+03    0.23446E-01   -0.41110E-01111630   0.547E+00    0.196E+00
DAV:  16    -0.610011559006E+03   -0.19977E-01   -0.25218E-01114180   0.427E+00    0.222E+00
DAV:  17    -0.610015773064E+03   -0.42141E-02   -0.45791E-02114480   0.179E+00    0.192E+00
DAV:  18    -0.610007980352E+03    0.77927E-02   -0.71623E-02106470   0.210E+00    0.129E+00
DAV:  19    -0.610011609393E+03   -0.36290E-02   -0.16890E-02114480   0.912E-01    0.612E-01
DAV:  20    -0.610013510264E+03   -0.19009E-02   -0.50119E-03112545   0.598E-01    0.338E-01
DAV:  21    -0.610014344824E+03   -0.83456E-03   -0.45062E-03114240   0.529E-01    0.218E-01
DAV:  22    -0.610014464058E+03   -0.11923E-03   -0.13646E-03104730   0.346E-01    0.146E-01
DAV:  23    -0.610014652790E+03   -0.18873E-03   -0.11275E-03 78495   0.243E-01    0.768E-02
DAV:  24    -0.610014726281E+03   -0.73492E-04   -0.34602E-04 89670   0.152E-01    0.460E-02
DAV:  25    -0.610014751117E+03   -0.24836E-04   -0.13206E-04 67395   0.941E-02    0.399E-02
DAV:  26    -0.610014760135E+03   -0.90175E-05   -0.73256E-05 61980   0.739E-02
   1 F= -.61001476E+03 E0= -.60998697E+03  d E =-.555809E-01  mag=    16.0005

Mn5VO8, as DFT relaxed it:
C2/m; a 19.376, b 6.176, c 5.389, α 90.0, β 100.1, γ 90.0
Mn 4i 0.634 0.000 0.759
Mn 4h 0.000 0.753 0.500
Mn 8j 0.634 0.257 0.257
Mn 2a 0.000 0.000 0.000
Mn 2b 0.000 0.500 0.000
V 4i 0.714 0.500 0.804
O 8j 0.684 0.728 0.635
O 8j 0.558 0.777 0.895
O 4i 0.930 0.500 0.605
O 4i 0.944 0.000 0.673
O 4i 0.684 0.500 0.090
O 4i 0.693 0.000 0.132
Mn has 4 or 6 O at 1.90–2.24 Å; V has 4 O at 1.72–1.78 Å.

The relaxation of Mn5VO8 on the coarser k-mesh, printed by the script:
step   energy/eV  volume/Å³  force/(eV/Å)  pressure/GPa  cycles
   1  -345.69773    320.493        0.0958        -1.337      22
   2  -345.71984    317.492        0.0327         0.001      14

VASP's OSZICAR for Mn5VO8, on the final 5×4×3 k-mesh:
       N       E                     dE             d eps       ncg     rms          rms(c)
DAV:   1     0.921229680177E+04    0.92123E+04   -0.11583E+05 28008   0.276E+03
DAV:   2     0.188974537736E+04   -0.73226E+04   -0.68674E+04 28896   0.121E+03
DAV:   3     0.789610312962E+02   -0.18108E+04   -0.16438E+04 41744   0.852E+02
DAV:   4    -0.366673873463E+03   -0.44563E+03   -0.37297E+03 45680   0.499E+02
DAV:   5    -0.479486570355E+03   -0.11281E+03   -0.10226E+03 44872   0.306E+02
DAV:   6    -0.503325532566E+03   -0.23839E+02   -0.22554E+02 46520   0.141E+02    0.592E+01
DAV:   7    -0.353987945889E+03    0.14934E+03   -0.12734E+02 43032   0.140E+02    0.268E+01
DAV:   8    -0.345274263117E+03    0.87137E+01   -0.76405E+01 45568   0.800E+01    0.224E+01
DAV:   9    -0.345150719851E+03    0.12354E+00   -0.10726E+01 39944   0.532E+01    0.160E+01
DAV:  10    -0.345526320152E+03   -0.37560E+00   -0.31029E+00 45552   0.158E+01    0.132E+01
DAV:  11    -0.345698052683E+03   -0.17173E+00   -0.30665E+00 37896   0.185E+01    0.539E+00
DAV:  12    -0.345787258591E+03   -0.89206E-01   -0.51821E-01 44632   0.780E+00    0.382E+00
DAV:  13    -0.345747377148E+03    0.39881E-01   -0.11352E-01 42592   0.525E+00    0.176E+00
DAV:  14    -0.345736307860E+03    0.11069E-01   -0.42579E-02 41856   0.366E+00    0.906E-01
DAV:  15    -0.345731383387E+03    0.49245E-02   -0.24418E-02 44208   0.206E+00    0.254E-01
DAV:  16    -0.345732148484E+03   -0.76510E-03   -0.55314E-03 44296   0.876E-01    0.221E-01
DAV:  17    -0.345731594557E+03    0.55393E-03   -0.10432E-03 41256   0.424E-01    0.107E-01
DAV:  18    -0.345731271920E+03    0.32264E-03   -0.71722E-04 42008   0.323E-01    0.330E-02
DAV:  19    -0.345731153245E+03    0.11868E-03   -0.99797E-05 29888   0.146E-01    0.172E-02
DAV:  20    -0.345731133421E+03    0.19824E-04   -0.18799E-05 23232   0.740E-02    0.876E-03
DAV:  21    -0.345731129579E+03    0.38416E-05   -0.72796E-06 18984   0.378E-02
   1 F= -.34573113E+03 E0= -.34573113E+03  d E =-.374508E-11  mag=    48.0000

MnVO3, as DFT relaxed it:
R-3; a 5.046, b 5.046, c 13.800, α 90.0, β 90.0, γ 120.0
Mn 6c 0.333 0.667 0.025
V 6c 0.000 0.000 0.150
O 18f 0.684 0.646 0.087
Mn has 6 O at 2.02–2.18 Å; V has 6 O at 1.90–2.03 Å.

The relaxation of MnVO3 on the coarser k-mesh, printed by the script:
step   energy/eV  volume/Å³  force/(eV/Å)  pressure/GPa  cycles
   1  -122.78788     102.66         0.155        -1.804      33
   2  -122.80337    101.608        0.0487         -0.04      33
   3  -122.80409    101.418        0.0341         0.212      30
   4  -122.80434    101.437        0.0058         0.144      19

VASP's OSZICAR for MnVO3, on the final 8×8×7 k-mesh:
       N       E                     dE             d eps       ncg     rms          rms(c)
DAV:   1     0.260954177166E+04    0.26095E+04   -0.46415E+04 63670   0.265E+03
DAV:   2     0.358079718590E+03   -0.22515E+04   -0.21508E+04 65422   0.127E+03
DAV:   3    -0.946426490817E+02   -0.45272E+03   -0.41649E+03 93292   0.689E+02
DAV:   4    -0.172438337626E+03   -0.77796E+02   -0.70701E+02 98774   0.302E+02
DAV:   5    -0.183554166429E+03   -0.11116E+02   -0.10613E+02 98624   0.127E+02
DAV:   6    -0.185308089715E+03   -0.17539E+01   -0.16784E+01 97976   0.408E+01    0.360E+01
DAV:   7    -0.126266733441E+03    0.59041E+02   -0.45832E+01 87160   0.119E+02    0.177E+01
DAV:   8    -0.122864553164E+03    0.34022E+01   -0.41015E+01 94840   0.916E+01    0.166E+01
DAV:   9    -0.122831865008E+03    0.32688E-01   -0.76054E+00 93152   0.499E+01    0.116E+01
DAV:  10    -0.122752850915E+03    0.79014E-01   -0.54080E-01 95640   0.903E+00    0.861E+00
DAV:  11    -0.122948760367E+03   -0.19591E+00   -0.21922E+00 90744   0.171E+01    0.576E+00
DAV:  12    -0.122858021929E+03    0.90738E-01   -0.32863E-01 96152   0.878E+00    0.245E+00
DAV:  13    -0.122815208368E+03    0.42814E-01   -0.18694E-01 91992   0.665E+00    0.510E-01
DAV:  14    -0.122816873803E+03   -0.16654E-02   -0.12542E-02 96144   0.146E+00    0.249E-01
DAV:  15    -0.122816614590E+03    0.25921E-03   -0.54287E-03 93604   0.102E+00    0.152E-01
DAV:  16    -0.122816809981E+03   -0.19539E-03   -0.10092E-03 97584   0.346E-01    0.807E-02
DAV:  17    -0.122816811204E+03   -0.12226E-05   -0.14894E-04 89612   0.136E-01    0.485E-02
DAV:  18    -0.122816837725E+03   -0.26522E-04   -0.23870E-04 93560   0.187E-01    0.427E-02
DAV:  19    -0.122816837407E+03    0.31826E-06   -0.22574E-05 50322   0.607E-02
   1 F= -.12281684E+03 E0= -.12280356E+03  d E =-.265567E-01  mag=    11.9998

MnV2O4, as DFT relaxed it:
Fd-3m (origin choice 1); a 8.471, b 8.471, c 8.471, α 90.0, β 90.0, γ 90.0
Mn 8b 0.000 0.000 0.500
V 16c 0.875 0.875 0.125
O 32e 0.363 0.137 0.137
Mn has 4 O at 2.01 Å; V has 6 O at 2.02 Å.

The relaxation of MnV2O4 on the coarser k-mesh, printed by the script:
step   energy/eV  volume/Å³  force/(eV/Å)  pressure/GPa  cycles
   1  -176.48089     153.08        0.0431        -1.549      23
   2  -176.48777     151.94        0.0041        -0.037      13

VASP's OSZICAR for MnV2O4, on the final 7×7×7 k-mesh:
       N       E                     dE             d eps       ncg     rms          rms(c)
DAV:   1     0.393531634073E+04    0.39353E+04   -0.59645E+04  8416   0.251E+03
DAV:   2     0.624847636132E+03   -0.33105E+04   -0.31442E+04  9208   0.125E+03
DAV:   3    -0.907533871163E+02   -0.71560E+03   -0.66011E+03 13288   0.747E+02
DAV:   4    -0.233364754228E+03   -0.14261E+03   -0.12862E+03 14000   0.384E+02
DAV:   5    -0.258670559047E+03   -0.25306E+02   -0.23775E+02 14064   0.198E+02
DAV:   6    -0.263171548680E+03   -0.45010E+01   -0.42470E+01 14080   0.753E+01    0.431E+01
DAV:   7    -0.177893521054E+03    0.85278E+02   -0.80864E+01 12416   0.125E+02    0.199E+01
DAV:   8    -0.173785679003E+03    0.41078E+01   -0.56536E+01 13272   0.752E+01    0.177E+01
DAV:   9    -0.174864435625E+03   -0.10788E+01   -0.55286E+00 13112   0.348E+01    0.158E+01
DAV:  10    -0.175753380875E+03   -0.88895E+00   -0.10978E+00 13272   0.108E+01    0.122E+01
DAV:  11    -0.175711215561E+03    0.42165E-01   -0.25904E+00 12856   0.162E+01    0.766E+00
DAV:  12    -0.176148373197E+03   -0.43716E+00   -0.37868E-01 13640   0.833E+00    0.535E+00
DAV:  13    -0.176489768633E+03   -0.34140E+00   -0.20051E-01 13152   0.626E+00    0.114E+00
DAV:  14    -0.176499272176E+03   -0.95035E-02   -0.31049E-02 13904   0.210E+00    0.580E-01
DAV:  15    -0.176501794688E+03   -0.25225E-02   -0.15479E-02 13096   0.133E+00    0.360E-01
DAV:  16    -0.176502762296E+03   -0.96761E-03   -0.23691E-03 13400   0.697E-01    0.215E-01
DAV:  17    -0.176502967775E+03   -0.20548E-03   -0.13538E-03 13432   0.526E-01    0.829E-02
DAV:  18    -0.176502907727E+03    0.60049E-04   -0.29041E-04 13296   0.267E-01    0.483E-02
DAV:  19    -0.176502916100E+03   -0.83733E-05   -0.12793E-04 11176   0.963E-02    0.446E-02
DAV:  20    -0.176502939483E+03   -0.23383E-04   -0.10651E-05  6656   0.766E-02    0.168E-02
DAV:  21    -0.176502951304E+03   -0.11822E-04   -0.14232E-05  7464   0.629E-02    0.154E-02
DAV:  22    -0.176502945032E+03    0.62719E-05   -0.42827E-06  6280   0.582E-02    0.462E-03
DAV:  23    -0.176502945254E+03   -0.22157E-06   -0.28846E-06  5936   0.231E-02
   1 F= -.17650295E+03 E0= -.17648735E+03  d E =-.311973E-01  mag=    17.9999

VSb2O5, as DFT relaxed it:
C2/c; a 17.807, b 4.743, c 5.488, α 90.0, β 94.8, γ 90.0
V 4e 0.000 0.366 0.750
Sb 8f 0.161 0.728 0.654
O 8f 0.207 0.408 0.852
O 8f 0.071 0.495 0.519
O 4e 0.000 0.972 0.250
V has 5 O at 1.60–1.98 Å, not counting any longer bonds; Sb has 3 O at 2.00–2.03 Å.

The relaxation of VSb2O5 on the coarser k-mesh, printed by the script:
step   energy/eV  volume/Å³  force/(eV/Å)  pressure/GPa  cycles
   1  -221.02345    244.277        0.8653        -1.445      26
   2  -221.06244    239.414        0.8167        -0.983      15
   3  -221.10698    235.863        0.5927        -0.567      13
   4  -221.13772    231.642        0.2934         -0.13      14
   5  -221.14205    229.682        0.0822         0.069      14
   6  -221.14412    230.324        0.0301         0.067      14
   7  -221.14472    230.917        0.0182        -0.019      15

VASP's OSZICAR for VSb2O5, on the final 5×4×3 k-mesh:
       N       E                     dE             d eps       ncg     rms          rms(c)
DAV:   1     0.370254433840E+04    0.37025E+04   -0.42919E+04 20704   0.155E+04
DAV:   2     0.130992254474E+04   -0.23926E+04   -0.21809E+04 20408   0.322E+03
DAV:   3     0.200354963067E+03   -0.11096E+04   -0.10387E+04 21938   0.932E+02
DAV:   4    -0.154297230459E+03   -0.35465E+03   -0.33402E+03 23202   0.646E+02
DAV:   5    -0.249632686193E+03   -0.95335E+02   -0.92061E+02 22674   0.474E+02
DAV:   6    -0.280814352817E+03   -0.31182E+02   -0.30274E+02 23264   0.250E+02    0.419E+01
DAV:   7    -0.220473104530E+03    0.60341E+02   -0.13057E+02 23168   0.204E+02    0.235E+01
DAV:   8    -0.219195613403E+03    0.12775E+01   -0.47249E+01 23312   0.121E+02    0.170E+01
DAV:   9    -0.220558960834E+03   -0.13633E+01   -0.15523E+01 23296   0.720E+01    0.148E+01
DAV:  10    -0.220788327689E+03   -0.22937E+00   -0.89934E+00 23312   0.521E+01    0.823E+00
DAV:  11    -0.221100334325E+03   -0.31201E+00   -0.28144E+00 23288   0.338E+01    0.653E+00
DAV:  12    -0.221168972043E+03   -0.68638E-01   -0.86017E-01 23296   0.172E+01    0.219E+00
DAV:  13    -0.221153950950E+03    0.15021E-01   -0.25481E-01 23280   0.864E+00    0.168E+00
DAV:  14    -0.221144719476E+03    0.92315E-02   -0.11442E-01 23312   0.512E+00    0.918E-01
DAV:  15    -0.221145138175E+03   -0.41870E-03   -0.36728E-02 23280   0.334E+00    0.730E-01
DAV:  16    -0.221146470820E+03   -0.13326E-02   -0.97465E-03 23312   0.156E+00    0.298E-01
DAV:  17    -0.221146780125E+03   -0.30931E-03   -0.27478E-03 23296   0.897E-01    0.187E-01
DAV:  18    -0.221146835950E+03   -0.55825E-04   -0.10160E-03 23312   0.451E-01    0.627E-02
DAV:  19    -0.221146872171E+03   -0.36221E-04   -0.38816E-04 22544   0.240E-01    0.432E-02
DAV:  20    -0.221146875109E+03   -0.29383E-05   -0.11609E-04 16296   0.184E-01    0.184E-02
DAV:  21    -0.221146875430E+03   -0.32029E-06   -0.44441E-05 14096   0.122E-01
   1 F= -.22114688E+03 E0= -.22114688E+03  d E =-.225753E-64  mag=     1.9994
